# Searches of neighbouring compositions: Na2Li2TiSiF12

DFT here is VASP in r²SCAN+rVV10. “The potential” is a learned interatomic potential.

NaLi5Si3F18, as DFT relaxed it:
C2; a 14.244, b 8.234, c 4.567, α 90.0, β 90.2, γ 90.0
Na 2b 0.000 0.630 0.500
Li 4c 0.854 0.853 0.002
Li 2a 0.000 0.299 0.000
Li 4c 0.185 0.185 0.495
Si 2b 0.000 0.008 0.500
Si 4c 0.828 0.496 0.994
F 4c 0.953 0.861 0.714
F 4c 0.949 0.152 0.710
F 4c 0.598 0.509 0.712
F 4c 0.773 0.354 0.788
F 4c 0.790 0.644 0.766
F 4c 0.927 0.472 0.795
F 4c 0.881 0.644 0.193
F 4c 0.872 0.350 0.221
F 4c 0.730 0.509 0.200
Na has 6 F at 2.14–2.25 Å; Li has 6 F at 1.93–2.22 Å; Si has 6 F at 1.69–1.70 Å.

The relaxation of NaLi5Si3F18 on the coarser k-mesh, printed by the script:
step   energy/eV  volume/Å³  force/(eV/Å)  pressure/GPa  cycles
   1   -192.1378    269.066         0.388         1.607       9
   2  -192.12649     263.72        0.4027         2.784       9
   3  -192.18047    267.798        0.0305        -0.001      13

VASP's OSZICAR for NaLi5Si3F18, on the final 5×3×3 k-mesh:
       N       E                     dE             d eps       ncg     rms          rms(c)
DAV:   1    -0.192207136701E+03   -0.19221E+03   -0.39545E+00  4976   0.167E+01    0.323E+00
DAV:   2    -0.192185632307E+03    0.21504E-01   -0.26415E-01  5592   0.474E+00    0.273E+00
DAV:   3    -0.192179924538E+03    0.57078E-02   -0.43908E-02  5568   0.169E+00    0.104E+00
DAV:   4    -0.192180481370E+03   -0.55683E-03   -0.69993E-03  5880   0.569E-01    0.235E-01
DAV:   5    -0.192180842702E+03   -0.36133E-03   -0.89244E-04  5072   0.275E-01    0.127E-01
DAV:   6    -0.192180866386E+03   -0.23684E-04   -0.12104E-04  5504   0.820E-02    0.517E-02
DAV:   7    -0.192180918417E+03   -0.52031E-04   -0.41884E-05  4320   0.541E-02    0.112E-02
DAV:   8    -0.192180916450E+03    0.19667E-05   -0.32899E-05  4104   0.390E-02
   1 F= -.19218092E+03 E0= -.19218092E+03  d E =-.107168E-27

Na2Li4Ti3F18, as DFT relaxed it:
C2; a 14.917, b 8.678, c 4.744, α 90.0, β 90.2, γ 90.0
Na 4c 0.315 0.685 0.507
Li 2b 0.500 0.132 0.500
Li 4c 0.152 0.856 0.997
Li 2a 0.500 0.785 0.000
Ti 4c 0.661 0.005 0.001
Ti 2b 0.500 0.491 0.500
F 4c 0.608 0.151 0.239
F 4c 0.551 0.338 0.723
F 4c 0.438 0.990 0.238
F 4c 0.296 0.175 0.196
F 4c 0.448 0.645 0.273
F 4c 0.102 0.997 0.270
F 4c 0.235 0.999 0.775
F 4c 0.273 0.871 0.226
F 4c 0.609 0.841 0.199
Na has 6 F at 2.18–2.31 Å; Li has 6 F at 1.93–2.31 Å; Ti has 6 F at 1.86–1.88 Å.

The relaxation of Na2Li4Ti3F18 on the coarser k-mesh, printed by the script:
step   energy/eV  volume/Å³  force/(eV/Å)  pressure/GPa  cycles
   1  -213.05954    311.648        0.2818         0.844      10
   2  -213.06965    305.454        0.2929         1.723       9
   3  -213.10178    306.959        0.0322         0.022      11
   4  -213.10086    307.373        0.0434        -0.125      12
   5  -213.10384     307.05        0.0238         0.023      10

VASP's OSZICAR for Na2Li4Ti3F18, on the final 5×3×3 k-mesh:
       N       E                     dE             d eps       ncg     rms          rms(c)
DAV:   1    -0.213915765055E+03   -0.21392E+03   -0.37123E+00 10024   0.234E+01    0.532E+00
DAV:   2    -0.213116624605E+03    0.79914E+00   -0.14044E+00 10032   0.182E+01    0.189E+00
DAV:   3    -0.213102550927E+03    0.14074E-01   -0.16962E-01 10656   0.520E+00    0.927E-01
DAV:   4    -0.213106608622E+03   -0.40577E-02   -0.39334E-02 11216   0.170E+00    0.344E-01
DAV:   5    -0.213105617372E+03    0.99125E-03   -0.77661E-03 10160   0.839E-01    0.191E-01
DAV:   6    -0.213106176085E+03   -0.55871E-03   -0.94180E-04 10840   0.270E-01    0.338E-02
DAV:   7    -0.213106187333E+03   -0.11248E-04   -0.16377E-04 10808   0.125E-01    0.288E-02
DAV:   8    -0.213106238532E+03   -0.51200E-04   -0.12354E-05  5072   0.447E-02    0.101E-02
DAV:   9    -0.213106255188E+03   -0.16656E-04   -0.79319E-06  4048   0.314E-02    0.312E-03
DAV:  10    -0.213106261708E+03   -0.65199E-05   -0.55897E-06  4048   0.326E-02
   1 F= -.21310626E+03 E0= -.21310626E+03  d E =-.125942E-53

Li2TiF6, as DFT relaxed it:
P-31m; a 4.826, b 4.826, c 4.410, α 90.0, β 90.0, γ 120.0
Li 2d 0.333 0.667 0.500
Ti 1a 0.000 0.000 0.000
F 6k 0.000 0.317 0.247
Li has 6 F at 1.99 Å; Ti has 6 F at 1.88 Å.

The relaxation of Li2TiF6 on the coarser k-mesh, printed by the script:
step  energy/eV  volume/Å³  force/(eV/Å)  pressure/GPa  cycles
   1  -71.79476     90.322        0.0087        -1.191      11
   2   -71.7988     88.527        0.0162           0.2      11
   3  -71.79914     88.941        0.0027        -0.166      13

VASP's OSZICAR for Li2TiF6, on the final 5×6×6 k-mesh:
       N       E                     dE             d eps       ncg     rms          rms(c)
DAV:   1    -0.723098369971E+02   -0.72310E+02   -0.27742E+00  4072   0.304E+01    0.496E+00
DAV:   2    -0.719363238029E+02    0.37351E+00   -0.15013E+00  4220   0.328E+01    0.258E+00
DAV:   3    -0.718026220654E+02    0.13370E+00   -0.16157E-01  4176   0.893E+00    0.791E-01
DAV:   4    -0.718046107800E+02   -0.19887E-02   -0.62921E-02  4300   0.442E+00    0.570E-01
DAV:   5    -0.717990788394E+02    0.55319E-02   -0.14406E-02  4200   0.267E+00    0.806E-02
DAV:   6    -0.717992382822E+02   -0.15944E-03   -0.85770E-04  4424   0.567E-01    0.540E-02
DAV:   7    -0.717992449349E+02   -0.66527E-05   -0.80174E-05  4104   0.214E-01    0.124E-02
DAV:   8    -0.717992403661E+02    0.45689E-05   -0.15867E-05  4020   0.531E-02    0.570E-03
DAV:   9    -0.717992350290E+02    0.53370E-05   -0.21675E-06  2464   0.351E-02    0.311E-03
DAV:  10    -0.717992407146E+02   -0.56856E-05   -0.68912E-07  1704   0.154E-02    0.815E-04
DAV:  11    -0.717992410447E+02   -0.33011E-06   -0.34970E-07  1624   0.919E-03
   1 F= -.71799241E+02 E0= -.71799241E+02  d E =-.649599E-64

Na2TiF6, as DFT relaxed it:
P42/mnm; a 4.925, b 4.925, c 9.733, α 90.0, β 90.0, γ 90.0
Na 4e 0.000 0.000 0.336
Ti 2a 0.000 0.000 0.000
F 4f 0.231 0.769 0.500
F 8j 0.684 0.684 0.640
Na has 6 F at 2.21–2.29 Å; Ti has 6 F at 1.87 Å.

The relaxation of Na2TiF6 on the coarser k-mesh, printed by the script:
step   energy/eV  volume/Å³  force/(eV/Å)  pressure/GPa  cycles
   1  -139.61106    241.884        0.0304        -0.811      11
   2  -139.62894    237.079        0.0398         0.096      11
   3  -139.63178    236.109        0.0028         0.114      11

VASP's OSZICAR for Na2TiF6, on the final 5×5×3 k-mesh:
       N       E                     dE             d eps       ncg     rms          rms(c)
DAV:   1    -0.140596095249E+03   -0.14060E+03   -0.28829E+00  3616   0.289E+01    0.536E+00
DAV:   2    -0.139648998610E+03    0.94710E+00   -0.15922E+00  3736   0.202E+01    0.164E+00
DAV:   3    -0.139632971284E+03    0.16027E-01   -0.16895E-01  3612   0.482E+00    0.488E-01
DAV:   4    -0.139632719156E+03    0.25213E-03   -0.37076E-02  4224   0.174E+00    0.200E-01
DAV:   5    -0.139632370028E+03    0.34913E-03   -0.64132E-03  3536   0.956E-01    0.124E-01
DAV:   6    -0.139631788601E+03    0.58143E-03   -0.73263E-04  3536   0.312E-01    0.405E-02
DAV:   7    -0.139631777711E+03    0.10890E-04   -0.20429E-04  3628   0.128E-01    0.132E-02
DAV:   8    -0.139631752381E+03    0.25330E-04   -0.49077E-05  2904   0.679E-02    0.887E-03
DAV:   9    -0.139631721372E+03    0.31010E-04   -0.49025E-06  1500   0.346E-02    0.233E-03
DAV:  10    -0.139631720137E+03    0.12344E-05   -0.23188E-06  1512   0.209E-02
   1 F= -.13963172E+03 E0= -.13963172E+03  d E =-.173201E-27

The lowest states of the two searches for Na2LiTiF7, in the potential:
group  atoms  Å³/atom  meV/atom
P-1       22    12.24       0.0
P-1       22    12.24       0.0
C2/c      22    12.62       9.6
P1        22    12.23      10.7
P1        22    12.23      10.7
P1        22    12.39      10.9
P-1       22    12.78      10.9
C2        22    12.54      11.6
P1        22    12.13      12.1
P1        22    12.13      12.1
P1        22    12.54      12.7
C2/m      22    12.62      13.4

The lowest of them:
P-1; a 5.220, b 6.861, c 7.990, α 94.0, β 90.2, γ 109.3
Na 2i 0.589 0.674 0.875
Na 2i 0.834 0.195 0.323
Li 2i 0.585 0.650 0.413
Ti 2i 0.874 0.228 0.792
F 2i 0.770 0.647 0.122
F 2i 0.895 0.966 0.810
F 2i 0.848 0.488 0.764
F 2i 0.437 0.629 0.617
F 2i 0.028 0.222 0.580
F 2i 0.735 0.220 0.004
F 2i 0.528 0.121 0.690
Na has 5 or 6 F at 2.17–2.41 Å; Li has 4 F at 1.80–2.07 Å; Ti has 6 F at 1.84–1.88 Å.

The lowest states of the two searches for Na3Li3TiSiF14, in the potential:
group  atoms  Å³/atom  meV/atom
P1        22    11.82       0.0
P1        22    11.33       4.5
C2        22    11.69       5.9
C2        22    11.81       9.3
P1        22    11.20       9.7
P1        44    11.82      10.0
P1        22    13.05      10.8
P1        44    11.48      11.2
P1        44    11.92      11.6
P1        22    11.38      11.6
P1        22    11.80      13.9
P1        44    11.39      14.7

The lowest of them:
P1; a 4.893, b 5.004, c 10.899, α 88.9, β 77.6, γ 86.7
Na 0.749 0.094 0.986
Na 0.084 0.090 0.322
Na 0.486 0.588 0.509
Li 0.328 0.073 0.841
Li 0.271 0.570 0.810
Li 0.223 0.585 0.049
Ti 0.921 0.083 0.648
Si 0.636 0.590 0.215
F 0.205 0.820 0.665
F 0.054 0.275 0.771
F 0.409 0.346 0.926
F 0.822 0.892 0.524
F 0.680 0.905 0.776
F 0.634 0.341 0.655
F 0.130 0.823 0.929
F 0.391 0.372 0.209
F 0.158 0.262 0.522
F 0.413 0.767 0.328
F 0.867 0.411 0.105
F 0.885 0.808 0.212
F 0.516 0.771 0.103
F 0.743 0.408 0.329
Na has 6 F at 2.22–2.67 Å; Li has 4 F at 1.77–2.06 Å; Ti has 6 F at 1.83–1.91 Å; Si has 6 F at 1.67–1.69 Å.

The lowest states of the two searches for Na2Li4Si3F18, in the potential:
group  atoms  Å³/atom  meV/atom
C2        54    10.42       0.0
P1        54    10.44       1.0
C2        27    10.45       1.5
C2        27    10.45       1.5
P1        54    10.45       2.2
P1        54    10.48       2.2
P1        54    10.48       2.4
P1        54    10.46       2.7
P1        54    10.45       3.4
P1        54    10.46       3.5
P1        54    10.46       3.9
C2        27    10.46       4.0

The lowest of them:
C2; a 17.189, b 8.295, c 9.430, α 90.0, β 123.2, γ 90.0
Na 4c 0.488 0.876 0.739
Na 4c 0.311 0.312 0.557
Li 4c 0.357 0.650 0.350
Li 4c 0.145 0.139 0.141
Li 2b 0.000 0.708 0.500
Li 4c 0.314 0.315 0.063
Li 2a 0.000 0.703 0.000
Si 4c 0.170 0.504 0.155
Si 4c 0.331 0.001 0.321
Si 4c 0.497 0.496 0.246
F 4c 0.456 0.352 0.604
F 4c 0.093 0.997 0.239
F 4c 0.456 0.637 0.600
F 4c 0.123 0.642 0.219
F 4c 0.267 0.500 0.352
F 4c 0.124 0.353 0.209
F 4c 0.234 0.979 0.126
F 4c 0.388 0.862 0.282
F 4c 0.369 0.151 0.255
F 4c 0.425 0.035 0.517
F 4c 0.301 0.847 0.399
F 4c 0.269 0.129 0.360
F 4c 0.211 0.359 0.089
F 4c 0.221 0.647 0.108
F 4c 0.072 0.520 0.964
F 4c 0.052 0.853 0.906
F 4c 0.400 0.495 0.250
F 4c 0.049 0.142 0.902
Na has 6 F at 2.16–2.34 Å; Li has 5 or 6 F at 1.93–2.22 Å; Si has 6 F at 1.67–1.70 Å.

The lowest of them:
P1; a 6.944, b 9.874, c 10.967, α 63.6, β 71.6, γ 69.5
Na 0.021 0.861 0.025
Na 0.733 0.247 0.736
Na 0.287 0.631 0.769
Na 0.363 0.865 0.363
Na 0.585 0.634 0.107
Na 0.694 0.871 0.693
Na 0.399 0.248 0.397
Na 0.940 0.632 0.439
Li 0.556 0.273 0.058
Li 0.898 0.242 0.395
Li 0.069 0.234 0.070
Li 0.235 0.246 0.739
Si 0.825 0.492 0.822
Si 0.471 0.008 0.985
Si 0.142 0.489 0.149
Si 0.818 0.007 0.307
Si 0.485 0.494 0.484
Si 0.147 0.005 0.647
F 0.054 0.499 0.831
F 0.257 0.155 0.928
F 0.589 0.146 0.960
F 0.445 0.353 0.645
F 0.265 0.015 0.486
F 0.357 0.632 0.550
F 0.247 0.345 0.082
F 0.358 0.009 0.143
F 0.181 0.626 0.990
F 0.038 0.865 0.676
F 0.354 0.869 0.711
F 0.597 0.465 0.822
F 0.388 0.463 0.165
F 0.608 0.145 0.241
F 0.936 0.153 0.266
F 0.816 0.347 0.985
F 0.573 0.027 0.819
F 0.695 0.628 0.890
F 0.619 0.353 0.417
F 0.705 0.027 0.460
F 0.521 0.632 0.326
F 0.354 0.874 0.009
F 0.679 0.867 0.040
F 0.907 0.497 0.135
F 0.712 0.485 0.515
F 0.939 0.144 0.579
F 0.257 0.147 0.621
F 0.108 0.349 0.311
F 0.929 0.006 0.149
F 0.048 0.627 0.216
F 0.953 0.354 0.752
F 0.023 0.014 0.803
F 0.827 0.631 0.663
F 0.701 0.867 0.348
F 0.023 0.872 0.373
F 0.264 0.485 0.460
Na has 6 or 8 F at 2.19–2.52 Å; Li has 4 F at 1.86–1.98 Å; Si has 6 F at 1.65–1.72 Å.

The lowest states of the two searches for Na2Li4Ti3F18, in the potential:
group  atoms  Å³/atom  meV/atom
C2        27    11.54       0.0
C2        27    11.02       0.2
C2        27    11.02       0.2
P1        54    11.01       0.3
P1        54    11.41       0.4
P1        54    11.51       0.6
P1        54    11.54       0.6
P1        54    11.56       0.8
P1        54    11.02       0.8
C2        54    11.02       1.3
P1        54    11.53       1.7
P1        54    11.04       1.9

The lowest of them:
P1; a 4.788, b 8.640, c 8.641, α 60.7, β 89.8, γ 89.9
Na 0.490 0.002 0.628
Na 0.506 0.374 0.000
Li 0.498 0.627 0.374
Li 0.003 0.012 0.295
Li 0.989 0.707 0.990
Li 0.997 0.274 0.728
Ti 0.998 0.666 0.656
Ti 0.998 0.346 0.336
Ti 0.497 0.990 0.012
F 0.761 0.754 0.461
F 0.276 0.892 0.213
F 0.756 0.430 0.445
F 0.234 0.541 0.248
F 0.809 0.472 0.122
F 0.719 0.090 0.807
F 0.726 0.097 0.106
F 0.276 0.196 0.911
F 0.715 0.788 0.111
F 0.221 0.237 0.239
F 0.267 0.896 0.905
F 0.239 0.557 0.571
F 0.773 0.148 0.400
F 0.808 0.450 0.769
F 0.186 0.880 0.530
F 0.222 0.601 0.854
F 0.774 0.763 0.766
F 0.187 0.232 0.552
Na has 6 F at 2.20–2.35 Å; Li has 4 or 6 F at 1.92–2.30 Å; Ti has 6 F at 1.85–1.88 Å.

The lowest states of the two searches for Na4Li2Ti3F18, in the potential:
group  atoms  Å³/atom  meV/atom
P1        54    12.61       0.0
P1        54    12.61       0.0
P1        54    12.56       0.9
P1        54    12.57       1.2
C2        54    12.48       1.3
C2        54    12.48       1.3
P1        54    12.50       1.3
P1        54    12.50       1.3
P1        54    12.50       1.8
P1        54    12.65       2.1
P1        54    12.63       2.1
P1        54    12.49       2.1

The lowest of them:
P1; a 7.140, b 10.249, c 11.222, α 64.1, β 72.0, γ 69.8
Na 0.981 0.112 0.228
Na 0.533 0.884 0.310
Na 0.691 0.494 0.941
Na 0.315 0.116 0.566
Na 0.895 0.882 0.642
Na 0.651 0.123 0.894
Na 0.254 0.882 0.972
Na 0.357 0.495 0.600
Li 0.511 0.532 0.257
Li 0.852 0.498 0.597
Li 0.031 0.471 0.278
Li 0.189 0.502 0.940
Ti 0.785 0.746 0.025
Ti 0.772 0.254 0.510
Ti 0.093 0.742 0.350
Ti 0.105 0.253 0.851
Ti 0.440 0.747 0.686
Ti 0.432 0.256 0.190
F 0.971 0.270 0.015
F 0.772 0.895 0.856
F 0.655 0.895 0.094
F 0.650 0.104 0.252
F 0.537 0.710 0.038
F 0.560 0.400 0.165
F 0.652 0.103 0.550
F 0.365 0.708 0.361
F 0.202 0.409 0.125
F 0.201 0.590 0.278
F 0.781 0.591 0.199
F 0.898 0.263 0.338
F 0.298 0.266 0.355
F 0.125 0.892 0.181
F 0.007 0.891 0.420
F 0.989 0.106 0.583
F 0.840 0.747 0.344
F 0.901 0.407 0.472
F 0.989 0.102 0.885
F 0.690 0.729 0.715
F 0.548 0.399 0.438
F 0.578 0.600 0.609
F 0.061 0.598 0.526
F 0.226 0.271 0.675
F 0.648 0.278 0.674
F 0.461 0.897 0.517
F 0.318 0.897 0.755
F 0.327 0.106 0.916
F 0.202 0.729 0.669
F 0.228 0.402 0.825
F 0.310 0.110 0.216
F 0.037 0.748 0.028
F 0.879 0.398 0.780
F 0.914 0.602 0.944
F 0.399 0.601 0.861
F 0.543 0.279 0.011
Na has 6 or 8 F at 2.19–2.64 Å; Li has 4 or 6 F at 1.87–2.37 Å; Ti has 6 F at 1.81–1.91 Å.

The lowest states of the two searches for Na3LiTi2F12, in the potential:
group  atoms  Å³/atom  meV/atom
P-4       18    12.85       0.0
P-4       18    12.86       0.0
P21       36    12.77       4.9
P21       36    12.81       5.3
P21       36    12.81       5.3
P1        36    12.82       5.6
P21       36    12.84       6.7
P21       36    12.84       6.7
P21       36    12.91       6.9
P21       36    12.89       6.9
P21       36    12.87       6.9
P2        18    12.31       8.1

The lowest of them:
P-4; a 5.084, b 5.084, c 8.952, α 90.0, β 90.0, γ 90.0
Na 2g 0.500 0.000 0.380
Na 1c 0.500 0.500 0.000
Li 1a 0.000 0.000 0.000
Ti 2g 0.000 0.500 0.249
F 4h 0.715 0.292 0.769
F 4h 0.697 0.843 0.603
F 4h 0.846 0.283 0.101
Na has 6 or 8 F at 2.24–2.57 Å; Li has 4 F at 1.87 Å; Ti has 6 F at 1.84–1.90 Å.

The lowest states of the two searches for Na5LiTi3F18, in the potential:
group  atoms  Å³/atom  meV/atom
C2        54    13.01       0.0
P1        54    13.14       0.2
P1        54    13.14       0.2
P21       54    13.02       0.4
P1        54    13.02       0.6
C2        27    13.03       0.6
C2        27    13.03       0.6
C2        54    13.01       1.2
P1        54    13.01       1.3
P1        54    13.11       1.6
P1        54    13.11       1.6
P1        54    13.11       3.3

The lowest of them:
C2; a 15.538, b 9.004, c 10.046, α 90.0, β 90.1, γ 90.0
Na 4c 0.188 0.858 0.252
Na 2b 0.500 0.471 0.500
Na 4c 0.501 0.789 0.747
Na 4c 0.641 0.023 0.996
Na 4c 0.186 0.854 0.749
Na 2a 0.500 0.439 0.000
Li 4c 0.649 0.019 0.502
Ti 4c 0.327 0.675 0.499
Ti 4c 0.497 0.160 0.735
Ti 4c 0.834 0.164 0.001
F 4c 0.232 0.040 0.395
F 4c 0.273 0.176 0.602
F 4c 0.709 0.836 0.399
F 4c 0.557 0.016 0.367
F 4c 0.594 0.158 0.627
F 4c 0.554 0.312 0.361
F 4c 0.125 0.028 0.609
F 4c 0.575 0.652 0.395
F 4c 0.619 0.822 0.605
F 4c 0.227 0.030 0.896
F 4c 0.263 0.178 0.107
F 4c 0.703 0.820 0.892
F 4c 0.538 0.007 0.842
F 4c 0.597 0.181 0.150
F 4c 0.557 0.296 0.842
F 4c 0.123 0.012 0.106
F 4c 0.569 0.637 0.892
F 4c 0.610 0.806 0.103
Na has 6 F at 2.17–2.59 Å; Li has 6 F at 1.97–2.15 Å; Ti has 6 F at 1.85–1.87 Å.

The lowest states of the two searches for NaLi5Si3F18, in the potential:
group  atoms  Å³/atom  meV/atom
C2        27     9.96       0.0
C2        27     9.97       0.0
P1        54     9.97       0.2
P1        54     9.96       0.3
P1        54     9.96       0.3
P21       54     9.97       0.6
P1        54     9.97       0.6
P1        54     9.97       0.8
P1        54     9.97       1.1
P2        54     9.99       2.6
P1        54    10.00       3.4
P1        54    10.00       3.8

The lowest of them:
C2; a 14.241, b 8.239, c 4.587, α 90.0, β 90.1, γ 90.0
Na 2b 0.000 0.627 0.500
Li 4c 0.355 0.356 0.004
Li 2a 0.000 0.298 0.000
Li 4c 0.186 0.186 0.495
Si 2b 0.000 0.008 0.500
Si 4c 0.828 0.496 0.992
F 4c 0.954 0.863 0.714
F 4c 0.951 0.152 0.710
F 4c 0.598 0.510 0.706
F 4c 0.774 0.353 0.791
F 4c 0.790 0.641 0.761
F 4c 0.927 0.470 0.798
F 4c 0.880 0.644 0.186
F 4c 0.871 0.353 0.222
F 4c 0.730 0.511 0.192
Na has 6 F at 2.15–2.27 Å; Li has 6 F at 1.93–2.29 Å; Si has 6 F at 1.68–1.69 Å.
